# More states and competing phases in DFT: TbPrHf2F14

DFT here is VASP in r²SCAN+rVV10.

HfF4, as DFT relaxed it:
P21/c; a 5.517, b 5.539, c 7.885, α 90.0, β 106.6, γ 90.0
Hf 4e 0.788 0.330 0.329
F 4e 0.142 0.341 0.524
F 4e 0.001 0.537 0.206
F 4e 0.476 0.536 0.231
F 4e 0.681 0.247 0.548
Hf has 8 F at 2.02–2.17 Å.

The relaxation of HfF4 on the coarser k-mesh, printed by the script:
step   energy/eV  volume/Å³  force/(eV/Å)  pressure/GPa  cycles
   1  -317.74361      236.2        0.0603        -2.578      10
   2  -317.78347    231.142        0.0231         0.034      10
   3  -317.78389     230.84        0.0048        -0.025      11

VASP's OSZICAR for HfF4, on the final 5×4×3 k-mesh:
       N       E                     dE             d eps       ncg     rms          rms(c)
DAV:   1    -0.317996164697E+03   -0.31800E+03   -0.67435E+00  6606   0.145E+01    0.751E+01
DAV:   2    -0.317800518839E+03    0.19565E+00   -0.50854E-01  7560   0.598E+00    0.497E+01
DAV:   3    -0.317795173390E+03    0.53454E-02   -0.18081E-01  7320   0.185E+00    0.603E+00
DAV:   4    -0.317784487412E+03    0.10686E-01   -0.35817E-02  7424   0.144E+00    0.435E-01
DAV:   5    -0.317784286945E+03    0.20047E-03   -0.33362E-03  7584   0.383E-01    0.748E-01
DAV:   6    -0.317784247588E+03    0.39358E-04   -0.15994E-04  7728   0.102E-01    0.256E-01
DAV:   7    -0.317784224195E+03    0.23393E-04   -0.40169E-06  4080   0.203E-02    0.194E-01
DAV:   8    -0.317784230242E+03   -0.60471E-05   -0.17881E-06  3256   0.141E-02    0.997E-02
DAV:   9    -0.317784226335E+03    0.39069E-05   -0.57309E-07  3208   0.756E-03
   1 F= -.31778423E+03 E0= -.31778423E+03  d E =-.902128E-38

Hf, as DFT relaxed it:
P63/mmc; a 3.185, b 3.185, c 5.025, α 90.0, β 90.0, γ 120.0
Hf 2c 0.333 0.667 0.250
Hf has 12 neighbours at 3.11–3.18 Å.

The relaxation of Hf on the coarser k-mesh, printed by the script:
step  energy/eV  volume/Å³  force/(eV/Å)  pressure/GPa  cycles
   1  -95.00649     45.055             0        -2.381       9
   2  -95.01336     44.048             0         0.224      10
   3  -95.01344     44.135             0        -0.011       9

VASP's OSZICAR for Hf, on the final 12×12×7 k-mesh:
       N       E                     dE             d eps       ncg     rms          rms(c)
DAV:   1    -0.950224135243E+02   -0.95022E+02   -0.19608E+00  5088   0.658E+00    0.674E+01
DAV:   2    -0.950093417430E+02    0.13072E-01   -0.20248E-02  5928   0.749E-01    0.451E+01
DAV:   3    -0.950077900789E+02    0.15517E-02   -0.36360E-02  5160   0.914E-01    0.510E+00
DAV:   4    -0.950058542324E+02    0.19358E-02   -0.39501E-03  5728   0.302E-01    0.176E+00
DAV:   5    -0.950059063594E+02   -0.52127E-04   -0.29802E-05  5512   0.297E-02    0.350E-01
DAV:   6    -0.950059147340E+02   -0.83746E-05   -0.99710E-07  5240   0.588E-03    0.278E-02
DAV:   7    -0.950059135283E+02    0.12056E-05   -0.43520E-08  3240   0.134E-03    0.136E-03
DAV:   8    -0.950059129507E+02    0.57760E-06   -0.42902E-08  2888   0.132E-03
   1 F= -.95005913E+02 E0= -.95002767E+02  d E =-.629133E-02

PrHf2F11, as DFT relaxed it:
Ibam; a 7.719, b 10.012, c 10.948, α 90.0, β 90.0, γ 90.0
Pr 4a 0.000 0.000 0.250
Hf 8j 0.132 0.680 0.500
F 16k 0.764 0.075 0.128
F 4d 0.500 0.000 0.000
F 8j 0.369 0.781 0.500
F 16k 0.103 0.812 0.637
Pr has 8 F at 2.38 Å; Hf has 7 F at 2.02–2.09 Å.

The relaxation of PrHf2F11 on the coarser k-mesh, printed by the script:
step   energy/eV  volume/Å³  force/(eV/Å)  pressure/GPa  cycles
   1  -428.03554    427.354         0.133        -0.859       9
   2  -428.05262    423.084        0.0149         0.087      10

VASP's OSZICAR for PrHf2F11, on the final 4×3×3 k-mesh:
       N       E                     dE             d eps       ncg     rms          rms(c)
DAV:   1    -0.428304990476E+03   -0.42830E+03   -0.88590E+00  5344   0.142E+01    0.789E+01
DAV:   2    -0.428070961028E+03    0.23403E+00   -0.86492E-01  6248   0.624E+00    0.502E+01
DAV:   3    -0.428064457591E+03    0.65034E-02   -0.22317E-01  6144   0.193E+00    0.155E+00
DAV:   4    -0.428054693836E+03    0.97638E-02   -0.53082E-02  6296   0.157E+00    0.113E+00
DAV:   5    -0.428054253719E+03    0.44012E-03   -0.47261E-03  6168   0.420E-01    0.117E+00
DAV:   6    -0.428054215801E+03    0.37918E-04   -0.30437E-04  6848   0.111E-01    0.307E-01
DAV:   7    -0.428054173945E+03    0.41855E-04   -0.13153E-05  3528   0.314E-02    0.197E-01
DAV:   8    -0.428054176875E+03   -0.29292E-05   -0.56701E-06  3104   0.190E-02
   1 F= -.42805418E+03 E0= -.42805418E+03  d E =-.695447E-14

PrHf3F15, as DFT relaxed it:
R3m; a 12.229, b 12.229, c 6.110, α 90.0, β 90.0, γ 120.0
Pr 3a 0.000 0.000 0.495
Hf 9b 0.855 0.145 0.002
F 18c 0.586 0.959 0.562
F 9b 0.772 0.886 0.477
F 9b 0.480 0.740 0.872
F 9b 0.496 0.748 0.423
Pr has 9 F at 2.35–2.42 Å; Hf has 7 F at 1.96–2.16 Å.

The relaxation of PrHf3F15 on the coarser k-mesh, printed by the script:
step   energy/eV  volume/Å³  force/(eV/Å)  pressure/GPa  cycles
   1  -293.17728    270.904        0.1838        -1.709       8
   2  -293.23374    263.741        0.0538         0.084      10
   3  -293.23506    263.749        0.0169        -0.057      11

VASP's OSZICAR for PrHf3F15, on the final 5×4×4 k-mesh:
       N       E                     dE             d eps       ncg     rms          rms(c)
DAV:   1    -0.293415205571E+03   -0.29342E+03   -0.60172E+00  6144   0.141E+01    0.685E+01
DAV:   2    -0.293248065439E+03    0.16714E+00   -0.55080E-01  7576   0.613E+00    0.442E+01
DAV:   3    -0.293242085196E+03    0.59802E-02   -0.14465E-01  7312   0.186E+00    0.267E+00
DAV:   4    -0.293235205231E+03    0.68800E-02   -0.29562E-02  7424   0.144E+00    0.627E-01
DAV:   5    -0.293235043356E+03    0.16188E-03   -0.26953E-03  7184   0.361E-01    0.835E-01
DAV:   6    -0.293235019504E+03    0.23852E-04   -0.14617E-04  8208   0.100E-01    0.231E-01
DAV:   7    -0.293235009357E+03    0.10146E-04   -0.52537E-06  4208   0.237E-02    0.840E-02
DAV:   8    -0.293235010599E+03   -0.12416E-05   -0.29690E-06  3312   0.197E-02
   1 F= -.29323501E+03 E0= -.29323501E+03  d E =-.150422E-47
